# Searches of neighbouring compositions: MnSn4HN3

DFT here is VASP in r²SCAN+rVV10. “The potential” is a learned interatomic potential.

Sn2HN, as DFT relaxed it:
P1; a 3.290, b 11.496, c 16.024, α 92.4, β 95.7, γ 98.1
Sn 0.200 0.424 0.919
Sn 0.790 0.727 0.816
Sn 0.360 0.662 0.021
Sn 0.900 0.530 0.240
Sn 0.982 0.274 0.662
Sn 0.546 0.508 0.555
Sn 0.017 0.184 0.830
Sn 0.743 0.359 0.075
Sn 0.819 0.121 0.493
Sn 0.291 0.252 0.302
Sn 0.368 0.985 0.719
Sn 0.651 0.926 0.343
Sn 0.528 0.848 0.165
Sn 0.062 0.058 0.014
Sn 0.072 0.715 0.394
Sn 0.195 0.794 0.573
H 0.918 0.830 0.968
H 0.909 0.413 0.381
H 0.596 0.448 0.719
H 0.663 0.150 0.129
H 0.394 0.300 0.465
H 0.405 0.904 0.871
H 0.123 0.026 0.179
H 0.152 0.609 0.673
N 0.862 0.378 0.320
N 0.866 0.741 0.953
N 0.641 0.166 0.067
N 0.544 0.399 0.663
N 0.353 0.855 0.815
N 0.339 0.217 0.436
N 0.123 0.612 0.609
N 0.068 0.962 0.131
Sn has 0 to 3 N at 2.17–2.21 Å; H–N contacts of 1.02–1.03 Å.

The relaxation of Sn2HN on the coarser k-mesh, printed by the script:
step   energy/eV  volume/Å³  force/(eV/Å)  pressure/GPa  cycles
   1  -488.82596    581.454        0.1906         1.053      23
   2  -488.85596    593.149         0.195         0.433      21
   3  -488.86586    596.679        0.1653        -0.223      14
   4  -488.88433    595.468        0.0682        -0.069      14
   5  -488.88462    595.261        0.0513         0.002      14
   6  -488.88661     595.51        0.0149        -0.079      12
   7  -488.70489     595.51        0.3076         0.046      14
   8  -488.67979    583.668        0.3283         0.677      12
   9   -488.7439    595.261        0.1068        -0.085      13
  10  -488.74809    595.575        0.0933        -0.065      12
  11  -488.75266    595.334        0.0536        -0.018      12
  12  -488.75362    596.022        0.0217        -0.115      15

VASP's OSZICAR for Sn2HN, on the final 10×3×2 k-mesh:
       N       E                     dE             d eps       ncg     rms          rms(c)
DAV:   1    -0.488948960146E+03   -0.48895E+03   -0.78463E+00 20120   0.808E+01    0.252E+00
DAV:   2    -0.488687554976E+03    0.26141E+00   -0.31040E+00 19816   0.462E+01    0.190E+00
DAV:   3    -0.488695353356E+03   -0.77984E-02   -0.72613E-01 20368   0.257E+01    0.168E+00
DAV:   4    -0.488737930198E+03   -0.42577E-01   -0.35567E-01 20944   0.101E+01    0.134E+00
DAV:   5    -0.488758185624E+03   -0.20255E-01   -0.88130E-02 20128   0.563E+00    0.575E-01
DAV:   6    -0.488761989719E+03   -0.38041E-02   -0.28600E-02 21376   0.491E+00    0.152E-01
DAV:   7    -0.488763259550E+03   -0.12698E-02   -0.17978E-02 19304   0.274E+00    0.214E-01
DAV:   8    -0.488763454817E+03   -0.19527E-03   -0.22938E-03 19568   0.670E-01    0.213E-01
DAV:   9    -0.488763565269E+03   -0.11045E-03   -0.42366E-04 17640   0.256E-01    0.242E-01
DAV:  10    -0.488763235014E+03    0.33025E-03   -0.70854E-04 16888   0.169E+00    0.196E-01
DAV:  11    -0.488762997654E+03    0.23736E-03   -0.14163E-03 17872   0.116E+00    0.225E-01
DAV:  12    -0.488762668988E+03    0.32867E-03   -0.31589E-04 16664   0.314E-01    0.214E-01
DAV:  13    -0.488762538189E+03    0.13080E-03   -0.37769E-05 10392   0.365E-01    0.198E-01
DAV:  14    -0.488762330845E+03    0.20734E-03   -0.29335E-04 17248   0.648E-01    0.158E-01
DAV:  15    -0.488762337723E+03   -0.68779E-05   -0.64431E-05 13184   0.135E-01
   1 F= -.48876234E+03 E0= -.48875340E+03  d E =-.178680E-01

N, as DFT relaxed it:
P42/mnm; a 3.963, b 3.963, c 5.140, α 90.0, β 90.0, γ 90.0
N 4f 0.902 0.902 0.000
N–N contacts of 1.10 Å.

The relaxation of N on the coarser k-mesh, printed by the script:
step  energy/eV  volume/Å³  force/(eV/Å)  pressure/GPa  cycles
   1  -36.09055     89.163        0.7985          0.74       8
   2   -36.0929     87.388        0.8177         0.817       9
   3  -36.09998     82.655        0.3877         0.419       8
   4  -36.10111     82.069        0.0048        -0.115       8
   5  -36.10132     81.142        0.0217        -0.126       8
   6  -36.10168     80.093        0.0029        -0.033       7
   7  -36.10164     80.718        0.0047        -0.097       9

VASP's OSZICAR for N, on the final 8×8×7 k-mesh:
       N       E                     dE             d eps       ncg     rms          rms(c)
DAV:   1    -0.361053631747E+02   -0.36105E+02   -0.62533E-01  2880   0.129E+01    0.654E-01
DAV:   2    -0.361016075622E+02    0.37556E-02   -0.13183E-02  3856   0.107E+00    0.344E-01
DAV:   3    -0.361016013396E+02    0.62225E-05   -0.34395E-03  4232   0.624E-01    0.723E-02
DAV:   4    -0.361016442937E+02   -0.42954E-04   -0.12937E-04  4576   0.113E-01    0.242E-02
DAV:   5    -0.361016557578E+02   -0.11464E-04   -0.96922E-06  3792   0.270E-02    0.373E-03
DAV:   6    -0.361016569799E+02   -0.12221E-05   -0.75123E-07  3240   0.107E-02    0.120E-03
DAV:   7    -0.361016577016E+02   -0.72174E-06   -0.36364E-07  3216   0.700E-03
   1 F= -.36101658E+02 E0= -.36101658E+02  d E =-.258991E-11

The lowest states of the two searches for Sn3N4, in the potential:
group  atoms  Å³/atom  meV/atom
P1        42    25.29       0.0
P1        42    25.55       0.4
P1        42    25.51       4.5
P1        42    25.19       7.2
P1        42    25.48      12.0
P1        42    25.42      12.5
P1        56    26.23      30.1
P1        56    26.39      31.0
P1        56    26.34      32.0
P1        56    26.26      33.4
P1        56    26.08      33.5
P1        56    26.10      33.9

The lowest of them:
P1; a 5.569, b 5.854, c 32.578, α 89.9, β 90.0, γ 90.0
Sn 0.151 0.695 0.154
Sn 0.652 0.196 0.878
Sn 0.153 0.696 0.863
Sn 0.152 0.196 0.933
Sn 0.652 0.696 0.002
Sn 0.652 0.695 0.111
Sn 0.152 0.696 0.050
Sn 0.151 0.694 0.247
Sn 0.651 0.694 0.208
Sn 0.152 0.195 0.131
Sn 0.653 0.696 0.904
Sn 0.152 0.196 0.037
Sn 0.153 0.197 0.840
Sn 0.652 0.196 0.975
Sn 0.652 0.195 0.085
Sn 0.152 0.696 0.956
Sn 0.152 0.194 0.224
Sn 0.652 0.194 0.182
N 0.706 0.096 0.744
N 0.240 0.133 0.663
N 0.169 0.768 0.583
N 0.656 0.091 0.425
N 0.220 0.240 0.345
N 0.546 0.649 0.503
N 0.058 0.133 0.347
N 0.731 0.713 0.504
N 0.615 0.275 0.423
N 0.060 0.209 0.662
N 0.123 0.586 0.583
N 0.604 0.256 0.745
N 0.738 0.713 0.662
N 0.106 0.596 0.739
N 0.622 0.269 0.582
N 0.562 0.740 0.344
N 0.113 0.591 0.424
N 0.046 0.213 0.503
N 0.157 0.774 0.424
N 0.231 0.149 0.504
N 0.723 0.632 0.343
N 0.207 0.756 0.741
N 0.668 0.086 0.584
N 0.562 0.629 0.662
N–N contacts of 1.10 Å.

The lowest states of the two searches for Sn4HN3, in the potential:
group  atoms  Å³/atom  meV/atom
P1        64    24.40       0.0
P1        64    24.30       0.1
P1        64    24.53       0.1
P1        64    24.51       0.1
P1        64    24.37       0.3
P1        64    24.49       0.4
P1        32    24.31       4.6
P1        32    24.50       5.0
P1        64    24.82      11.1
P1        64    24.86      11.2
P1        64    24.87      11.3
P1        64    24.82      11.3

The lowest of them:
P1; a 5.623, b 11.269, c 24.803, α 88.8, β 83.7, γ 89.9
Sn 0.475 0.240 0.227
Sn 0.864 0.730 0.452
Sn 0.339 0.228 0.502
Sn 0.802 0.224 0.579
Sn 0.412 0.234 0.355
Sn 0.279 0.222 0.627
Sn 0.937 0.237 0.305
Sn 0.999 0.243 0.179
Sn 0.500 0.493 0.181
Sn 0.888 0.983 0.403
Sn 0.364 0.981 0.453
Sn 0.826 0.977 0.530
Sn 0.438 0.487 0.306
Sn 0.303 0.975 0.579
Sn 0.962 0.490 0.257
Sn 0.024 0.495 0.133
Sn 0.475 0.741 0.227
Sn 0.863 0.230 0.453
Sn 0.340 0.728 0.501
Sn 0.803 0.724 0.577
Sn 0.413 0.735 0.355
Sn 0.280 0.723 0.625
Sn 0.937 0.738 0.305
Sn 0.998 0.744 0.179
Sn 0.436 0.987 0.305
Sn 0.889 0.482 0.404
Sn 0.364 0.480 0.453
Sn 0.826 0.476 0.531
Sn 0.497 0.993 0.179
Sn 0.303 0.474 0.579
Sn 0.960 0.990 0.256
Sn 0.019 0.995 0.131
H 0.057 0.129 0.936
H 0.077 0.144 0.906
H 0.671 0.436 0.861
H 0.690 0.494 0.847
H 0.649 0.660 0.920
H 0.560 0.700 0.909
H 0.634 0.226 0.905
H 0.503 0.237 0.909
N 0.648 0.026 0.006
N 0.573 0.947 0.879
N 0.722 0.940 0.846
N 0.224 0.070 0.793
N 0.222 0.004 0.761
N 0.454 0.035 0.005
N 0.569 0.749 0.055
N 0.235 0.734 0.819
N 0.087 0.687 0.804
N 0.751 0.961 0.702
N 0.738 0.868 0.716
N 0.569 0.657 0.040
N 0.198 0.456 0.959
N 0.104 0.807 0.986
N 0.053 0.840 0.947
N 0.778 0.524 0.704
N 0.653 0.565 0.736
N 0.094 0.526 0.941
N 0.540 0.301 0.051
N 0.198 0.367 0.820
N 0.199 0.397 0.778
N 0.713 0.251 0.741
N 0.731 0.204 0.779
N 0.670 0.345 0.021
H–H contacts of 0.74 Å; N–N contacts of 1.10 Å.

The lowest states of the two searches for Sn2HN, in the potential:
group  atoms  Å³/atom  meV/atom
P1        32    18.17       0.0
P1        32    18.15       2.1
P-1       16    17.61       3.3
P-1       16    17.84       7.1
P-1       16    17.83       7.1
P1        32    18.15       7.7
Cm        16    17.57       9.8
P-1       16    17.72      10.8
P1        32    17.66      11.6
P1        32    17.80      14.0
P21/m      8    16.94      14.2
Pmn21      8    17.30      14.7

The lowest of them:
P1; a 3.293, b 11.244, c 15.958, α 92.5, β 95.5, γ 98.0
Sn 0.206 0.421 0.922
Sn 0.791 0.722 0.818
Sn 0.361 0.658 0.023
Sn 0.900 0.531 0.238
Sn 0.974 0.274 0.659
Sn 0.538 0.515 0.553
Sn 0.010 0.180 0.825
Sn 0.748 0.363 0.074
Sn 0.824 0.119 0.493
Sn 0.296 0.250 0.301
Sn 0.369 0.984 0.721
Sn 0.658 0.923 0.344
Sn 0.532 0.842 0.167
Sn 0.074 0.059 0.018
Sn 0.085 0.715 0.392
Sn 0.176 0.805 0.568
H 0.917 0.829 0.970
H 0.911 0.415 0.379
H 0.584 0.450 0.717
H 0.672 0.152 0.134
H 0.397 0.301 0.464
H 0.401 0.902 0.873
H 0.125 0.023 0.180
H 0.140 0.617 0.672
N 0.865 0.378 0.319
N 0.867 0.738 0.956
N 0.649 0.166 0.071
N 0.534 0.400 0.660
N 0.352 0.851 0.817
N 0.343 0.216 0.436
N 0.113 0.619 0.608
N 0.071 0.957 0.132
Sn has 0 to 3 N at 2.16–2.20 Å; H–N contacts of 1.02–1.03 Å.
